# Optical properties: Na2Li2TiSiF12, polymorph F2

The nominal charges in Na2Li2TiSiF12 are Na +1, Li +1, Ti +4, Si +4 and F -1.

Optical properties of Na2Li2TiSiF12 in polymorph F2
Structure: S19 (C2), 54 atoms, standing for 98% of the weight at 300 K
That share includes any other orderings that were assigned to it
Method: independent electrons in r²SCAN+rVV10, shifted by 1.74 eV to HSE06's gap
Left out: excitons, local fields (not in the ±; a field response has them), transitions that need a phonon, spin–orbit coupling in the spectrum, bands over 29 eV up
Not in the ±: HSE06's gap may not have fully settled, as a run with more cycles gives a slightly different one


VASP, static dielectric tensor before the shift
     E(ev)        X           Y           Z          XY          YZ          ZX
    0.000000    2.053980    2.054450    2.014097   -0.000000   -0.000000    0.001200

VASP, HSE06's levels at the band edges (eV)
 k-point     6 :       0.5000    0.5000    0.5000
  band No.  band energies     occupation
    179      -3.1438      2.00000
    180      -3.1203      2.00000
    181       4.0345      0.00000
    182       4.0507      0.00000
 k-point     1 :       0.0000    0.0000    0.0000
  band No.  band energies     occupation
    179      -3.1400      2.00000
    180      -3.1382      2.00000
    181       4.0263      0.00000
    182       4.0467      0.00000

Direct transitions in r²SCAN+rVV10, with oscillator strengths f along x, y, z
lowest: 5.411 eV at (0.333, 0.333, 0.333), (F p 100%) → (Ti d 87% and F p 12%), f = 0.0001, 0.0003, 0.0000
no single one among the 20 lowest at each point (from at most the 11 highest filled bands to at most the 7 lowest empty ones) has f ≥ 0.05

First and highest prominent peaks of the mean ε₂ below 17 eV
8.06 eV: 2.52, F p → Ti d 85% and F p → F p 12%
10.60 eV: 2.55, F p → Ti d 78% and F p → F p 17%
11.58 eV: 1.93, F p → Ti d 73% and F p → F p 16%

Colour of daylight after 10 µm (CIELAB)
after the shift: L* 100, a* 0, b* 0
with no shift: L* 100, a* 0, b* 0

Values (± is the change between k-meshes, and at least the last digit)
Gap in r²SCAN+rVV10 (eV): 5.41
Gap in HSE06 (eV): 7.15 ± 0.01
Least direct gap after the shift (eV): 7.15 ± 0.01
Mean electronic permittivity after the shift: 1.91 ± 0.01
Most that the missing bands could add to it, by the sum rule: 0.63
Mean permittivity with no shift: 2.04
Mean index at 589 nm: 1.391 ± 0.001
Birefringence at 589 nm without local fields: 0.013 ± 0.001
Abbe number: 60 ± 1
Energy at which absorption first reaches 1 per µm (eV): 7.16 ± 0.01
Absorption 0.5 eV above the least direct gap (1/µm): 12.5 ± 3.0
Exciton's radius in the hydrogen model (Å): 0.0 (under the model's least radius, 8; binding: no value)



Wall time and hardware
Rough PBE steps, only to start the orbitals (for the spectrum), in VASP at 600 eV, 54 atoms of S19 (C2), 19 k-points, 230 bands: 332 s on 60 CPU cores (Intel(R) Xeon(R) Processor)
r²SCAN+rVV10, self-consistent (for the spectrum), in VASP at 600 eV, 54 atoms of S19 (C2), 19 k-points, 230 bands: 415 s on 60 CPU cores (Intel(R) Xeon(R) Processor)
r²SCAN+rVV10, dielectric function at the held density (for the spectrum), in VASP at 600 eV, 54 atoms of S19 (C2), 6 k-points, 360 bands: 128 s on 60 CPU cores (Intel(R) Xeon(R) Processor)
r²SCAN+rVV10, dielectric function at the held density (for the spectrum), in VASP at 600 eV, 54 atoms of S19 (C2), 10 k-points, 360 bands: 199 s on 60 CPU cores (Intel(R) Xeon(R) Processor)
r²SCAN+rVV10, dipoles at single k-points at the held density (for the spectrum), in VASP at 600 eV, 54 atoms of S19 (C2), 3 k-points, 240 bands: 120 s on 60 CPU cores (Intel(R) Xeon(R) Processor)
Rough PBE steps, only to start the orbitals (for HSE06's gap), in VASP at 500 eV, 54 atoms of S19 (C2), 6 k-points, 240 bands: 45 s on 60 CPU cores (AMD EPYC)
r²SCAN, self-consistent (for HSE06's gap), in VASP at 500 eV, 54 atoms of S19 (C2), 6 k-points, 240 bands: 61 s on 60 CPU cores (AMD EPYC)
r²SCAN, continued with the band edges' points (for HSE06's gap), in VASP at 500 eV, 54 atoms of S19 (C2), 7 k-points, 240 bands: 69 s on 60 CPU cores (AMD EPYC)
HSE06, self-consistent from converged r²SCAN orbitals (for HSE06's gap), in VASP at 500 eV, 54 atoms of S19 (C2), 7 k-points, 195 bands: 1056 s on 60 CPU cores (AMD EPYC)
Rough PBE steps, only to start the orbitals (for the error bar of HSE06's gap), in VASP at 500 eV, 54 atoms of S19 (C2), 4 k-points, 240 bands: 109 s on 60 CPU cores (Intel(R) Xeon(R) Processor)
r²SCAN, self-consistent (for the error bar of HSE06's gap), in VASP at 500 eV, 54 atoms of S19 (C2), 4 k-points, 240 bands: 139 s on 60 CPU cores (Intel(R) Xeon(R) Processor)
r²SCAN, continued with the band edges' points (for the error bar of HSE06's gap), in VASP at 500 eV, 54 atoms of S19 (C2), 5 k-points, 231 bands: 188 s on 60 CPU cores (Intel(R) Xeon(R) Processor)
HSE06, self-consistent from converged r²SCAN orbitals (for the error bar of HSE06's gap), in VASP at 500 eV, 54 atoms of S19 (C2), 5 k-points, 192 bands: 1456 s on 60 CPU cores (Intel(R) Xeon(R) Processor)

Further known sources of error: the limited number of empty bands; the electrons' incomplete convergence.
